# Powder patterns and thermal motion: Na2Cu4TeCl8, polymorph F2

DFT here is VASP in r²SCAN+rVV10.

The nominal charges in Na2Cu4TeCl8 are Na +1, Cu +2, Te -2 and Cl -1.

Conventional cell of polymorph F2 at 300 K, from DFT's static cell and the learned potential's expansion by zero-point and thermal motion together
Polymorph F2's values are those of ordering F2-1 (P1, 30 atoms) alone. It stands for 100% of the weight at 300 K, which is its own and that of any other orderings that weren't calculated and are assigned to it. It is periodic, so disorder among the sites isn't included.
| Space group | a (Å) | b | c | α (°) | β | γ |
| --- | --- | --- | --- | --- | --- | --- |
| P1 | 8.637 | 9.772 | 10.113 | 66.6 | 64.8 | 66.5 |

Its highest X-ray peaks from 2θ = 3.1° to 70°, simulated for a wavelength of 1.5406 Å and lines 0.12° wide, each given by the reflection that adds the most at its top, and how far the learned potential's own cell would shift that
| h k l | d (Å) | 2θ (°) | Peak's height (highest = 100) | Shift in 2θ (°) |
| --- | --- | --- | --- | --- |
| 0 1 1 | 7.226 | 12.24 | 38 | −0.16 |
| 1 0 1 | 6.894 | 12.83 | 100 | −0.07 |
| 1 2 1 | 4.804 | 18.45 | 40 | −0.31 |
| −1 1 2 | 3.225 | 27.64 | 41 | −0.10 |
| 2 3 1 | 2.978 | 29.99 | 45 | −0.36 |
| −2 1 1 | 2.813 | 31.79 | 37 | −0.13 |

Mean square displacements in F2 at 300 K, in the learned potential (Å²)
| Na | Cl | Cu | Te |
| --- | --- | --- | --- |
| 0.0412 | 0.0322 | 0.0510 | 0.0199 |

Limits and warnings
Texture, absorption, anomalous scattering and diffuse scattering are left out.
Each ordering is periodic, so lines that come only from its order would be weaker, broader or absent in a disordered sample.
With the force constants interpolated between the supercell's own wave vectors, F2 has imaginary modes down to 0.28i THz, which are left out of any sum that meets them. At q = (0, −1/9, 1/9) in the conventional cell's reciprocal axes, interpolation gives 0.28i THz, and a supercell that holds that wave vector gives 0.25 THz. So that mode is an artefact of the interpolation.
In F2 57% of the rms force at 300 K isn't harmonic, so its values at that temperature and above are rough.
For Cu in F2 45% of the rms force isn't harmonic at 100 K, so that element's motion is rough from there.
No separate long-range electric term is added to the phonons, so the splitting of longitudinal from transverse optical modes is missing at Γ and rough near it.
